# Local structure and the atoms' vibrations: TlPd2Cl5, polymorph S7

The nominal charges in TlPd2Cl5 are Tl +1, Pd +2 and Cl -1.

Local structure and the atoms' vibrations of polymorph S7: near contacts, from the learned potential's harmonic phonons
| Pair | Contacts in the primitive cell | Mean length (Å) | Static variance (Å²) | Thermal σ² at 20 K (Å²) | At 300 K | Range of lengths (Å) | Range of σ² at 300 K |
| --- | --- | --- | --- | --- | --- | --- | --- |
| Pd–Cl | 32 | 2.297 | 0.0002 | 0.0020 | 0.0032 | 2.279 to 2.325 | 0.0029 to 0.0037 |
| Tl–Cl | 32 | 3.314 | 0.0363 | 0.0058 | 0.0353 | 3.086 to 3.670 | 0.0227 to 0.0621 |

The atoms' vibrations in S7, where β is the reduced partition function ratio for a nominal isotope one unit heavier than the element's mean mass
| Element | Kinetic energy at 300 K (meV) | Mean force constant (N/m) | 1000 ln β per mass unit at 300 K | At 600 K |
| --- | --- | --- | --- | --- |
| Cl | 42.62 | 112 | 4.08 | 1.05 |
| Pd | 41.60 | 246 | 1.01 | 0.26 |
| Tl | 38.94 | 26 | 0.03 | 0.01 |

Limits and warnings
The motion is harmonic, so the peaks are symmetric. These values have no error bar of their own.
With the force constants interpolated between the supercell's own wave vectors, S7 has imaginary modes down to 0.13i THz, which are left out of any sum that meets them. At q = (−1/4, 0, −3/8) in the conventional cell's reciprocal axes, interpolation gives 0.13i THz, and a supercell that holds that wave vector gives 0.18 THz. So that mode is an artefact of the interpolation.
For Tl in S7 45% of the rms force isn't harmonic at 300 K, so that element's motion is rough from there.
No separate long-range electric term is added to the phonons, so the splitting of longitudinal from transverse optical modes is missing at Γ and rough near it.

Wall time and hardware
The phonons, the pair distributions and the neutron spectra together, in the learned potential, for S7 (32 atoms in the cell): 27 s on one H100 and 20 CPU cores, both shared with up to five other calculations.
